# Thermoelectric transport: Ca3Cr2Ga2O3F18, polymorph S16

The bands are VASP's, in r²SCAN, with a Hubbard U where the polymorph has one.

The nominal charges in Ca3Cr2Ga2O3F18 are Ca +2, Cr +6, Ga +3, O -2 and F -1.

Flat bands
The holes and the electrons of S16 have a mass over 30, so a band's Seebeck coefficient doesn't apply to them.

Spins
U − J is 2.2 eV on Cr d, as fixed by matching HSE06's moment in this compound. The moments were started parallel, as in the lowest of the calculated orders, and the cell ended with 6.0 μB. That state is kept at every temperature. That parts the two spins' edges by over 1.2 eV for holes and 1079 meV for electrons. Once heat disorders the moments both spins would count alike, which can double a band's effective density of states and add up to (k/e) ln 2 to the size of its Seebeck coefficient.

No power factor or zT
Neither is given for holes and electrons, since their scattering wasn't calculated.
